# Excerpts of the magnetic runs: LiCrGaCuCl6 (part 3 of 3)

These runs are our DFT code's, and start from VASP's structure. Unless another functional is named they are based on r²SCAN, with a Hubbard U where the polymorph has one.

The nominal charges in LiCrGaCuCl6 are Li +1, Cr +3, Ga +1, Cu +1 and Cl -1.

Our DFT code, HSE06, polymorph S4, the lowest order, run in supercell 100/010/002
Crystal: 40 atoms, lattice volume = 914.404 Å³
Magnetization: 0.0000 μB (182.0000 up, 182.0000 down)
Absolute magnetization: 16.4561 μB (∫|ρ↑−ρ↓|, with the PAW one-centre terms)
E sigma→0 (E₀):  -81929.520558 eV

Our DFT code, HSE06, polymorph S4, a rival (uddu in 100/010/002), run in supercell 100/010/002
Crystal: 40 atoms, lattice volume = 914.404 Å³
Magnetization: 0.0000 μB (182.0000 up, 182.0000 down)
Absolute magnetization: 16.4562 μB (∫|ρ↑−ρ↓|, with the PAW one-centre terms)
E sigma→0 (E₀):  -81929.520558 eV

That rival above the lowest order, polymorph S4. It is the closest among the orders that fit one supercell with the lowest, kept their moments before the hybrid and differ from it in the fitted pairs' alignments. The hybrid's difference is rounded to a hundredth of a meV
functional  meV a primitive cell
r²SCAN+U    0.000
HSE06       0.000

Classical Monte Carlo on the fitted couplings, without anisotropy, polymorph S4. Those that aren't determined keep the damped fit's own values. The order parameter m is the root of the spins' share in their strongest wavevector, and the other columns are the largest cell's. χ is from the net moment's mean square with nothing subtracted, so in a cell with a net moment it grows with the cell
T (K)  m, 512 spins  m, 1152 spins  m, 5184 spins  C (k_B a spin)  χ (μB/T a spin)  net moment / saturation  wavevector
1.13   0.767         0.678          0.628          1.03            0.0676           0.002                    0 0 0.375
1.5    0.637         0.697          0.600          1.19            0.0789           0.003                    0 0 0.375
1.99   0.642         0.670          0.506          0.87            0.0757           0.003                    0 0 0.5
2.46   0.653         0.653          0.660          1.15            0.0677           0.003                    0 0 0.125
3.26   0.630         0.598          0.482          1.00            0.07             0.004                    0 0 0
4.32   0.591         0.550          0.459          1.17            0.0757           0.004                    0 0 0.375
5.35   0.554         0.479          0.351          1.52            0.0781           0.005                    0 0 0.25
7.09   0.394         0.283          0.178          1.65            0.0748           0.006                    0 0 0.125
9.42   0.230         0.165          0.093          1.12            0.0869           0.007                    0 0 0.125
11.6   0.187         0.138          0.073          0.61            0.092            0.008                    0 0 0.375
15.4   0.163         0.113          0.060          0.50            0.0779           0.008                    0 0.056 0.125

Peaks in that Monte Carlo, polymorph S4
spins  peak of m's variance (K)  maximum of smoothed C (K)  its height (k_B a spin)
512    1.12                      7.09                       1.62
1152   1.62                      7.09                       1.55
5184   3.71                      7.09                       1.57
peak of m's variance for 8 sets of couplings drawn from the fit's errors, each cooled through half as many temperatures, 512 spins (K): 0.65, 3.17, 4.08, 1.87, 1.55, 2.05, 3.2, 0.37
their standard deviation (K): 1.29
m at the lowest temperature (0.316 K), from the smallest cell to the largest: 0.716, 0.731, 0.721
the largest cell's strongest wavevector at the 36 temperatures below the peak: 0 0 0.375 at 28; 0 0 0.5 at 2; 0 0 0.25 at 2; 0 0 0.125 at 2; others at 2
its highest m there: 0.787

The lowest order after its own relaxation in r²SCAN+U+D4, polymorph S4
state         atoms  volume (Å³ an atom)  space group  E (eV)        gap (eV)  moments (μB)
lowest order  20     22.86                P1           -41047.10072  1.721     Cr +3.49,-3.49


Our DFT code, the lowest of the runs with spin–orbit coupling, polymorph S4. Fully relativistic potentials give this energy a zero of its own.
  R²SCAN+U gives a shell that isn't half full too little orbital moment, in an f shell by several times, so its orbital and total
  moments here are unreliable
Magnetization: |M| = 0.0001 μB,  M = (+0.0001, -0.0001, -0.0000) μB
E sigma→0 (E₀):  -41030.762570 eV
--- Hubbard shell moments (per corrected site; Tr N in electrons; μ in μ_B) ---
  shell 0 (Cr): Tr N=4.5479  μ_S=(+1.6713, +2.7878, -2.1349)  μ_L=(-0.0141, -0.0229, +0.0170)  μ=(+1.6573, +2.7649, -2.1179)
  shell 1 (Cr): Tr N=4.5490  μ_S=(-1.6716, -2.7883, +2.1352)  μ_L=(+0.0135, +0.0232, -0.0169)  μ=(-1.6582, -2.7651, +2.1183)



Our DFT code, high-frequency dielectric tensor by linear response in HSE06, polymorph S4, and the hybrid's share of exact exchange
  3.248   -0.040    0.012
 -0.040    3.210    0.031
  0.012    0.031    3.054
3 / trace = 3 / 9.512 = 0.315
Our DFT code warned that the k-mesh looks too coarse for this response.

On the structure relaxed in r2SCAN+EpsX+D4, polymorph S4 (20 atoms, P1, 22.633 Å³ an atom). The gaps are between the points of a coarse k-mesh, and so are upper limits
method and order                E (eV)        gap (eV)  net moment (μB)  moments (μB)
r2SCAN+EpsX+D4, lowest order    -41037.37641  5.303     0.0              Cr +3.49,-3.48
r2SCAN+EpsX+D4, parallel spins  -41037.36625  5.075     8.0              Cr +3.49,+3.49
HSE06+D4, lowest order          -40968.83328  3.205     0.0              Cr +3.45,-3.44

The lowest order's own cell after that relaxation, and its moments over 0.3 μB, polymorph S4
a =   6.2764  -0.0006  -0.0092  (Å; length 6.276)
b =  -2.9961   5.5250  -0.0023  (Å; length 6.285)
c =  -1.6869  -2.5371  13.0600  (Å; length 13.411)
element  fractional position   moment (μB)
Cr       0.8077 0.7055 0.7576  +3.49
Cr       0.4797 0.0350 0.7582  -3.48

Starting structure, polymorph S5, as r²SCAN+rVV10 relaxed it
atoms  volume (Å³ an atom)
20     22.468

Our DFT code, linear response in r²SCAN+U, polymorph S5, in a first state, with U in = Cr 4.0 eV, cell repeated 2×2×1
Crystal: 80 atoms, lattice volume = 1797.415 Å³
Cr (atom 14 and its equivalents): n₀ = 4.5299, χ₀ = -0.1268 eV⁻¹, χ = -0.0935 eV⁻¹, U = 2.805 eV
Cr (atom 15 and its equivalents): n₀ = 4.5358, χ₀ = -0.1252 eV⁻¹, χ = -0.0928 eV⁻¹, U = 2.789 eV

Our DFT code, linear response in r²SCAN+U, polymorph S5, in the lowest state of the search below, with U in = Cr 2.8 eV, cell repeated 2×2×1
Crystal: 80 atoms, lattice volume = 1797.415 Å³
Cr (atom 14 and its equivalents): n₀ = 4.5638, χ₀ = -0.1382 eV⁻¹, χ = -0.0990 eV⁻¹, U = 2.865 eV
Cr (atom 15 and its equivalents): n₀ = 4.5690, χ₀ = -0.1361 eV⁻¹, χ = -0.0981 eV⁻¹, U = 2.842 eV

U by element, polymorph S5. The U used comes from the state before the last search, as the mean over that element's sites, and the last column is how far it moves when recalculated in that search's lowest state
element  U used (eV)  from             change (eV)
Cr       2.8          linear response  0.05

Occupation-matrix control in r²SCAN+U, polymorph S5, Cr with 4 electrons: 9 of 9 starts converged (the shell has 5 high-spin fillings), and the lowest 9 are listed
start                     above lowest (eV an ion)  gap (eV)  moments (μB)
↑ z2 xz yz xy, ↓ none     0.0000                    1.69      Cr +3.47,+3.46
↑ z2 xz x2-y2 xy, ↓ none  0.0000                    1.69      Cr +3.47,+3.46
↑ z2 yz x2-y2 xy, ↓ none  0.0000                    1.69      Cr +3.47,+3.46
↑ z2 xz yz x2-y2, ↓ none  0.6394                    0.59      Cr +3.42,+3.46
↑ xz yz x2-y2 xy, ↓ none  0.7958                    0.56      Cr +3.44,+3.44
↑ xz yz xy, ↓ xz          1.1759                    2.47      Cr +1.74,+1.73
↑ xz yz xy, ↓ yz          1.1764                    2.50      Cr +1.73,+1.73
↑ xz yz, ↓ xz yz          3.6376                    1.43      Cr +0.00,+0.00
↑ xz xy, ↓ xz xy          3.8825                    1.34      Cr +0.00,+0.00

Our DFT code, U-ramping in r²SCAN+U, polymorph S5 (some columns)
ramp step   1: up U = 0.0000 eV  F+E_penalty+E_count = -41046.94154328 eV  (n_scf = 22, accepted)
ramp step   2: up U = 0.2500 eV  F+E_penalty+E_count = -41046.78695362 eV  (n_scf = 11, accepted)
ramp step   3: up U = 0.5000 eV  F+E_penalty+E_count = -41046.63425513 eV  (n_scf = 11, accepted)
ramp step   4: up U = 1.0000 eV  F+E_penalty+E_count = -41046.33434127 eV  (n_scf = 11, accepted)
ramp step   5: up U = 1.5000 eV  F+E_penalty+E_count = -41046.04147323 eV  (n_scf = 12, accepted)
ramp step   6: up U = 2.2500 eV  F+E_penalty+E_count = -41045.61481459 eV  (n_scf = 14, accepted)
ramp step   7: up U = 2.8000 eV  F+E_penalty+E_count = -41045.31121325 eV  (n_scf = 14, accepted)

The routes to the ground state at that U, polymorph S5. Each is named for its start, which the run is free to leave. The fillings tried have the nominal charge's count of electrons, or one within an electron of it. Where none of them beat the state that the search began with, an element's lowest filling is that state's
route                          E (eV)        gap (eV)  moments (μB)
lowest of all                  -41045.3195   1.749     Cr +3.46,-3.46
each element's lowest filling  -41045.31121  1.69      Cr +3.47,+3.46
Our code's search              -41045.3195   1.749     Cr +3.46,-3.46
U-ramping                      -41045.31121  1.69      Cr +3.47,+3.46

Unlike fillings after relaxation of the cell and atoms in r²SCAN+U+D4, polymorph S5. The spin orders are calculated on filling 1
state      atoms  volume (Å³ an atom)  space group  E (eV)        gap (eV)  moments (μB)
filling 1  20     22.826               P1           -41047.09921  1.542     Cr +3.49,+3.49
filling 2  20     22.431               P1           -41044.81466  2.367     Cr +1.74,+1.75

The same in HSE06+D4, polymorph S5
state      E (eV)        gap (eV)  moments (μB)
filling 1  -40968.77193  2.945     Cr +3.47,+3.47
filling 2  -40966.4092   3.023     Cr +1.75,+1.76

The primitive cell to which the supercells and wavevectors below refer, and its spins, polymorph S5
a =   6.2986  -0.0014  -0.0293  (Å; length 6.299)
b =  -3.0324   5.5480   0.0147  (Å; length 6.323)
c =  -0.2186  -0.5036  13.0668  (Å; length 13.078)
element  fractional position   moment (μB)
Cr       0.3110 0.9915 0.2527  +3.49
Cr       0.6423 0.6651 0.2511  +3.49

Collinear spin orders in r²SCAN+U, polymorph S5: the lowest 14 of 42, each against parallel spins in its own supercell (rows of the matrix on the primitive cell)
supercell    spins     above parallel (meV a primitive cell)  gap (eV)
100/010/001  ud        -7.077                                 1.57
100/010/002  uddu      -7.077                                 1.57
110/040/001  uuuddddu  -6.469                                 1.59
101/012/003  uududd    -6.197                                 1.58
100/021/002  ududdudu  -5.887                                 1.57
110/020/001  uudd      -5.751                                 1.59
101/011/002  uudd      -5.751                                 1.59
400/010/001  uududdud  -5.486                                 1.59
201/011/002  uudduddu  -5.239                                 1.58
400/010/001  ududdudu  -5.160                                 1.59
102/011/004  uuuudddd  -4.832                                 1.59
102/010/003  uuduud    -4.737                                 1.58
100/020/001  uddu      -4.695                                 1.57
101/012/003  uuduud    -4.438                                 1.57

The order that is called the lowest from here on, polymorph S5
ud in 100/010/001

Heisenberg fit, E = −Σ J s·s′ over pairs of unit spins within 13.5 Å, polymorph S5: 42 orders, rms energy 4.018 meV, rms miss of an order that is left out 0.392 meV
pair   distance (Å)  pairs a cell  J (meV)         error (meV)
Cr–Cr  3.57–3.57     1             -0.390          0.066
Cr–Cr  3.69–3.74     2             -1.544          0.045
Cr–Cr  6.30–6.32     4             0.036           0.023
Cr–Cr  6.44–6.44     2             -0.039          0.032
Cr–Cr  7.29–7.29     1             not determined
Cr–Cr  7.36–7.36     2             not determined
Cr–Cr  9.55–9.56     2             not determined
Cr–Cr  9.69–9.69     1             not determined
Cr–Cr  9.75–9.75     1             not determined
Cr–Cr  9.81–9.86     2             not determined
Cr–Cr  10.86–10.86   2             not determined
Cr–Cr  11.06–11.10   4             not determined
Cr–Cr  12.60–12.65   4             not determined
Cr–Cr  12.87–12.87   2             not determined
Cr–Cr  13.08–13.10   3             not determined
Cr–Cr  13.13–13.18   2             not determined
Cr–Cr  13.21–13.21   1             not determined
Cr–Cr  13.36–13.36   2             not determined
Cr–Cr  13.44–13.48   2             not determined

Our DFT code, HSE06, polymorph S5, the lowest order, run in supercell 100/010/002
Crystal: 40 atoms, lattice volume = 913.049 Å³
Magnetization: 0.0000 μB (182.0000 up, 182.0000 down)
Absolute magnetization: 16.4578 μB (∫|ρ↑−ρ↓|, with the PAW one-centre terms)
E sigma→0 (E₀):  -81929.469544 eV

Our DFT code, HSE06, polymorph S5, a rival (uddu in 100/010/002), run in supercell 100/010/002
Crystal: 40 atoms, lattice volume = 913.049 Å³
Magnetization: 0.0000 μB (182.0000 up, 182.0000 down)
Absolute magnetization: 16.4577 μB (∫|ρ↑−ρ↓|, with the PAW one-centre terms)
E sigma→0 (E₀):  -81929.469543 eV

That rival above the lowest order, polymorph S5. It is the closest among the orders that fit one supercell with the lowest, kept their moments before the hybrid and differ from it in the fitted pairs' alignments. The hybrid's difference is rounded to a hundredth of a meV
functional  meV a primitive cell
r²SCAN+U    0.000
HSE06       0.000

Classical Monte Carlo on the fitted couplings, without anisotropy, polymorph S5. Those that aren't determined keep the damped fit's own values. The order parameter m is the root of the spins' share in their strongest wavevector, and the other columns are the largest cell's. χ is from the net moment's mean square with nothing subtracted, so in a cell with a net moment it grows with the cell
T (K)  m, 512 spins  m, 1152 spins  m, 4096 spins  C (k_B a spin)  χ (μB/T a spin)  net moment / saturation  wavevector
0.634  0.717         0.730          0.571          1.01            0.0743           0.002                    0 0 0.25
0.842  0.704         0.680          0.633          1.06            0.0599           0.002                    0 0 0.25
1.12   0.679         0.692          0.631          0.99            0.071            0.002                    0 0 0.125
1.48   0.767         0.633          0.559          0.94            0.0634           0.003                    0 0 0
1.97   0.620         0.605          0.558          0.95            0.0741           0.003                    0 0 0.25
2.43   0.653         0.681          0.479          1.29            0.0763           0.004                    0 0 0.375
3.23   0.622         0.550          0.456          1.20            0.0753           0.004                    0 0 0.375
4.29   0.526         0.497          0.373          1.43            0.0709           0.005                    0 0 0.25
5.3    0.471         0.414          0.295          1.69            0.0838           0.006                    0 0 0.125
7.03   0.289         0.211          0.131          1.36            0.0844           0.007                    0 0 0.25
9.33   0.200         0.148          0.088          0.87            0.0872           0.008                    0 0 0.375
11.5   0.176         0.125          0.074          0.55            0.0806           0.008                    0.062 0 0

Peaks in that Monte Carlo, polymorph S5
spins  peak of m's variance (K)  maximum of smoothed C (K)  its height (k_B a spin)
512    0.84                      6.1                        1.43
1152   3.82                      5.69                       1.41
4096   2.04                      5.69                       1.66
peak of m's variance for 8 sets of couplings drawn from the fit's errors, each cooled through half as many temperatures, 512 spins (K): 2.79, 3.67, 4.29, 3.05, 3.97, 3.31, 2.21, 1.63
their standard deviation (K): 0.89
m at the lowest temperature (0.291 K), from the smallest cell to the largest: 0.807, 0.652, 0.767
the largest cell's strongest wavevector at the 29 temperatures below the peak: 0 0 0.125 at 21; 0 0 0.25 at 6; 0 0 0 at 1; 0 0 0.375 at 1
its highest m there: 0.787

The lowest order after its own relaxation in r²SCAN+U+D4, polymorph S5
state         atoms  volume (Å³ an atom)  space group  E (eV)        gap (eV)  moments (μB)
lowest order  20     22.826               P1           -41047.10622  1.588     Cr +3.49,-3.49


Our DFT code, the lowest of the runs with spin–orbit coupling, polymorph S5. Fully relativistic potentials give this energy a zero of its own.
  R²SCAN+U gives a shell that isn't half full too little orbital moment, in an f shell by several times, so its orbital and total
  moments here are unreliable
Magnetization: |M| = 0.0001 μB,  M = (+0.0001, -0.0000, +0.0000) μB
E sigma→0 (E₀):  -41030.762012 eV
--- Hubbard shell moments (per corrected site; Tr N in electrons; μ in μ_B) ---
  shell 0 (Cr): Tr N=4.5460  μ_S=(+1.6645, +2.7804, -2.1586)  μ_L=(-0.0141, -0.0231, +0.0172)  μ=(+1.6504, +2.7573, -2.1414)
  shell 1 (Cr): Tr N=4.5519  μ_S=(-1.6633, -2.7784, +2.1570)  μ_L=(+0.0133, +0.0227, -0.0171)  μ=(-1.6500, -2.7556, +2.1400)



Our DFT code, high-frequency dielectric tensor by linear response in HSE06, polymorph S5, and the hybrid's share of exact exchange
  3.194   -0.031    0.011
 -0.031    3.151    0.027
  0.011    0.027    3.094
3 / trace = 3 / 9.439 = 0.318
Our DFT code warned that the k-mesh looks too coarse for this response.

On the structure relaxed in r2SCAN+EpsX+D4, polymorph S5 (20 atoms, P1, 22.64 Å³ an atom). The gaps are between the points of a coarse k-mesh, and so are upper limits
method and order                E (eV)        gap (eV)  net moment (μB)  moments (μB)
r2SCAN+EpsX+D4, lowest order    -41037.27589  5.282     0.0              Cr +3.48,-3.49
r2SCAN+EpsX+D4, parallel spins  -41037.26617  5.112     8.0              Cr +3.49,+3.49
HSE06+D4, lowest order          -40968.82807  3.133     0.0              Cr +3.44,-3.44

The lowest order's own cell after that relaxation, and its moments over 0.3 μB, polymorph S5
a =   6.2837  -0.0043  -0.0047  (Å; length 6.284)
b =  -3.0277   5.5335   0.0039  (Å; length 6.308)
c =  -0.1671  -0.4996  13.0271  (Å; length 13.038)
element  fractional position   moment (μB)
Cr       0.3065 0.9903 0.2517  +3.48
Cr       0.6380 0.6660 0.2500  -3.48

Starting structure, polymorph S6, as r²SCAN+rVV10 relaxed it
atoms  volume (Å³ an atom)
20     22.431

Our DFT code, linear response in r²SCAN+U, polymorph S6, in a first state, with U in = Cr 4.0 eV, cell repeated 2×2×1
Crystal: 80 atoms, lattice volume = 1794.469 Å³
Cr (atom 14 and its equivalents): n₀ = 4.5317, χ₀ = -0.1252 eV⁻¹, χ = -0.0929 eV⁻¹, U = 2.784 eV
Cr (atom 15 and its equivalents): n₀ = 4.5317, χ₀ = -0.1254 eV⁻¹, χ = -0.0929 eV⁻¹, U = 2.789 eV

Our DFT code, linear response in r²SCAN+U, polymorph S6, in the lowest state of the search below, with U in = Cr 2.79 eV, cell repeated 2×2×1
Crystal: 80 atoms, lattice volume = 1794.469 Å³
Cr (atom 14 and its equivalents): n₀ = 4.5655, χ₀ = -0.1364 eV⁻¹, χ = -0.0983 eV⁻¹, U = 2.842 eV
Cr (atom 15 and its equivalents): n₀ = 4.5655, χ₀ = -0.1365 eV⁻¹, χ = -0.0983 eV⁻¹, U = 2.846 eV

U by element, polymorph S6. The U used comes from the state before the last search, as the mean over that element's sites, and the last column is how far it moves when recalculated in that search's lowest state
element  U used (eV)  from             change (eV)
Cr       2.79         linear response  0.05

Occupation-matrix control in r²SCAN+U, polymorph S6, Cr with 4 electrons: 9 of 9 starts converged (the shell has 5 high-spin fillings), and the lowest 9 are listed
start                     above lowest (eV an ion)  gap (eV)  moments (μB)
↑ z2 xz yz xy, ↓ none     0.0000                    1.69      Cr +3.47,+3.47
↑ z2 xz yz x2-y2, ↓ none  0.0000                    1.69      Cr +3.47,+3.47
↑ z2 yz x2-y2 xy, ↓ none  0.0000                    1.69      Cr +3.47,+3.47
↑ z2 xz x2-y2 xy, ↓ none  0.0000                    1.69      Cr +3.47,+3.47
↑ xz yz x2-y2 xy, ↓ none  0.7787                    0.55      Cr +3.44,+3.44
↑ xz yz xy, ↓ yz          1.1750                    2.45      Cr +1.73,+1.73
↑ xz yz xy, ↓ xz          1.1756                    2.37      Cr +1.74,+1.74
↑ xz yz, ↓ xz yz          3.6271                    1.46      Cr +0.00,+0.00
↑ yz xy, ↓ yz xy          3.8733                    1.45      Cr +0.00,+0.00

Our DFT code, U-ramping in r²SCAN+U, polymorph S6 (some columns)
ramp step   1: up U = 0.0000 eV  F+E_penalty+E_count = -41046.92145467 eV  (n_scf = 22, accepted)
ramp step   2: up U = 0.2500 eV  F+E_penalty+E_count = -41046.76661872 eV  (n_scf = 11, accepted)
ramp step   3: up U = 0.5000 eV  F+E_penalty+E_count = -41046.61369558 eV  (n_scf = 11, accepted)
ramp step   4: up U = 1.0000 eV  F+E_penalty+E_count = -41046.31338389 eV  (n_scf = 11, accepted)
ramp step   5: up U = 1.5000 eV  F+E_penalty+E_count = -41046.02017220 eV  (n_scf = 11, accepted)
ramp step   6: up U = 2.2500 eV  F+E_penalty+E_count = -41045.59307686 eV  (n_scf = 13, accepted)
ramp step   7: up U = 2.7900 eV  F+E_penalty+E_count = -41045.29466085 eV  (n_scf = 13, accepted)

The routes to the ground state at that U, polymorph S6. Each is named for its start, which the run is free to leave. The fillings tried have the nominal charge's count of electrons, or one within an electron of it. Where none of them beat the state that the search began with, an element's lowest filling is that state's
route                          E (eV)        gap (eV)  moments (μB)
lowest of all                  -41045.30312  1.833     Cr +3.46,-3.46
each element's lowest filling  -41045.29466  1.692     Cr +3.47,+3.47
Our code's search              -41045.30312  1.833     Cr +3.46,-3.46
U-ramping                      -41045.29466  1.692     Cr +3.47,+3.47

Unlike fillings after relaxation of the cell and atoms in r²SCAN+U+D4, polymorph S6. The spin orders are calculated on filling 1
state      atoms  volume (Å³ an atom)  space group  E (eV)        gap (eV)  moments (μB)
filling 1  20     22.84                P1           -41047.08388  1.565     Cr +3.50,+3.50
filling 2  20     22.454               P1           -41044.77645  2.421     Cr +1.75,+1.75

The same in HSE06+D4, polymorph S6
state      E (eV)        gap (eV)  moments (μB)
filling 1  -40968.76706  2.945     Cr +3.47,+3.47
filling 2  -40966.43003  2.81      Cr +1.76,+1.76

The primitive cell to which the supercells and wavevectors below refer, and its spins, polymorph S6
a =   6.2827  -0.0036   0.0156  (Å; length 6.283)
b =   3.0107   5.5457   0.0057  (Å; length 6.310)
c =   1.4971   0.2659  13.1101  (Å; length 13.198)
element  fractional position   moment (μB)
Cr       0.9907 0.8377 0.7525  +3.50
Cr       0.6614 0.5061 0.7526  +3.50

Collinear spin orders in r²SCAN+U, polymorph S6: the lowest 14 of 42, each against parallel spins in its own supercell (rows of the matrix on the primitive cell)
supercell    spins     above parallel (meV a primitive cell)  gap (eV)
100/010/002  uddu      -7.227                                 1.70
100/010/001  ud        -7.226                                 1.70
111/021/002  uuduuddd  -6.517                                 1.69
110/020/001  uudd      -5.790                                 1.69
101/011/002  uudd      -5.788                                 1.69
400/010/001  ududdudu  -5.604                                 1.69
100/021/002  udduuddu  -5.584                                 1.69
400/010/001  uuuddddu  -5.215                                 1.70
100/021/002  uuddduud  -5.210                                 1.70
100/030/001  ududdu    -5.035                                 1.69
201/011/002  uuddduud  -4.848                                 1.69
101/010/003  uuduud    -4.800                                 1.65
120/040/001  uuuudddd  -4.466                                 1.69
201/011/002  uudduudd  -4.464                                 1.69

The order that is called the lowest from here on, polymorph S6
ud in 100/010/001
It lies 0.000 meV a primitive cell above uddu in 100/010/002, and is taken because a near-tie goes to the earlier supercell in a fixed list, and to parallel spins.

Heisenberg fit, E = −Σ J s·s′ over pairs of unit spins within 13.5 Å, polymorph S6: 42 orders, rms energy 3.979 meV, rms miss of an order that is left out 0.013 meV
pair   distance (Å)  pairs a cell  J (meV)  error (meV)
Cr–Cr  3.58–3.58     1             -0.430   0.002
Cr–Cr  3.71–3.71     2             -1.589   0.002
Cr–Cr  6.28–6.31     4             0.068    0.001
Cr–Cr  6.44–6.44     2             -0.052   0.001
Cr–Cr  7.24–7.24     1             -0.050   0.002
Cr–Cr  7.35–7.39     2             0.016    0.001
Cr–Cr  9.53–9.56     2             0.001    0.001
Cr–Cr  9.68–9.71     2             0.003    0.001
Cr–Cr  9.83–9.84     2             0.003    0.001
Cr–Cr  10.82–10.82   2             -0.000   0.001
Cr–Cr  11.05–11.10   4             0.000    0.001
Cr–Cr  12.57–12.57   2             -0.001   0.001
Cr–Cr  12.62–12.62   2             0.001    0.001
Cr–Cr  12.88–12.88   2             0.002    0.001
Cr–Cr  13.04–13.07   2             0.001    0.002
Cr–Cr  13.16–13.20   3             0.000    0.001
Cr–Cr  13.23–13.23   1             0.001    0.002
Cr–Cr  13.29–13.29   1             -0.000   0.002
Cr–Cr  13.35–13.40   3             -0.001   0.001

Our DFT code, HSE06, polymorph S6, the lowest order, run in supercell 100/010/002
Crystal: 40 atoms, lattice volume = 913.591 Å³
Magnetization: 0.0000 μB (182.0000 up, 182.0000 down)
Absolute magnetization: 16.4516 μB (∫|ρ↑−ρ↓|, with the PAW one-centre terms)
E sigma→0 (E₀):  -81929.490563 eV

Our DFT code, HSE06, polymorph S6, a rival (uddu in 100/010/002), run in supercell 100/010/002
Crystal: 40 atoms, lattice volume = 913.591 Å³
Magnetization: 0.0000 μB (182.0000 up, 182.0000 down)
Absolute magnetization: 16.4516 μB (∫|ρ↑−ρ↓|, with the PAW one-centre terms)
E sigma→0 (E₀):  -81929.490563 eV

That rival above the lowest order, polymorph S6. It is the closest among the orders that fit one supercell with the lowest, kept their moments before the hybrid and differ from it in the fitted pairs' alignments. The hybrid's difference is rounded to a hundredth of a meV
functional  meV a primitive cell
r²SCAN+U    -0.000
HSE06       0.000



The lowest order after its own relaxation in r²SCAN+U+D4, polymorph S6
state         atoms  volume (Å³ an atom)  space group  E (eV)        gap (eV)  moments (μB)
lowest order  20     22.84                P1           -41047.09104  1.717     Cr +3.49,-3.49


Our DFT code, the lowest of the runs with spin–orbit coupling, polymorph S6. Fully relativistic potentials give this energy a zero of its own.
  R²SCAN+U gives a shell that isn't half full too little orbital moment, in an f shell by several times, so its orbital and total
  moments here are unreliable
Magnetization: |M| = 0.0001 μB,  M = (+0.0001, +0.0001, +0.0000) μB
E sigma→0 (E₀):  -41030.751198 eV
--- Hubbard shell moments (per corrected site; Tr N in electrons; μ in μ_B) ---
  shell 0 (Cr): Tr N=4.5476  μ_S=(+1.6733, -2.7812, -2.1415)  μ_L=(-0.0141, +0.0229, +0.0170)  μ=(+1.6592, -2.7583, -2.1245)
  shell 1 (Cr): Tr N=4.5479  μ_S=(-1.6737, +2.7819, +2.1420)  μ_L=(+0.0135, -0.0233, -0.0170)  μ=(-1.6602, +2.7586, +2.1250)



Our DFT code, high-frequency dielectric tensor by linear response in HSE06, polymorph S6, and the hybrid's share of exact exchange
  3.240    0.018   -0.002
  0.018    3.177   -0.013
 -0.002   -0.013    3.050
3 / trace = 3 / 9.467 = 0.317
Our DFT code warned that the k-mesh looks too coarse for this response.

On the structure relaxed in r2SCAN+EpsX+D4, polymorph S6 (20 atoms, P1, 22.626 Å³ an atom). The gaps are between the points of a coarse k-mesh, and so are upper limits
method and order                E (eV)        gap (eV)  net moment (μB)  moments (μB)
r2SCAN+EpsX+D4, lowest order    -41037.29747  5.325     0.0              Cr +3.49,-3.49
r2SCAN+EpsX+D4, parallel spins  -41037.28748  5.1       8.0              Cr +3.49,+3.49
HSE06+D4, lowest order          -40968.82161  3.199     0.0              Cr +3.45,-3.45

The lowest order's own cell after that relaxation, and its moments over 0.3 μB, polymorph S6
a =   6.2681   0.0015  -0.0079  (Å; length 6.268)
b =   3.0082   5.5320  -0.0123  (Å; length 6.297)
c =   1.4450   0.2504  13.0496  (Å; length 13.132)
element  fractional position   moment (μB)
Cr       0.9868 0.8357 0.7525  +3.49
Cr       0.6583 0.5061 0.7529  -3.49
